# Adsorption by DFT for Co: Zn3Ga8Co

Its self-consistent runs, the preliminary ones and those for corrections included. Energies and band edges depend on the cutoff and k-points, and different programs and functionals share no zero. A gap that is reported also takes in k-points off these meshes
| Program | Functional | Cutoff (eV) | Cell | Å³/atom | k-points | Energy (eV) | Band edges on its mesh (eV) | Pressure (GPa) | Largest force (eV/Å) |
| --- | --- | --- | --- | --- | --- | --- | --- | --- | --- |
| Our DFT code | r2scan+rvv10 (spin) | 500 | Co2 | 10.521 | 54 | −10261.23170 |  | −0.235 | 0.0356 |
| Our DFT code | r2scan+rvv10 (spin) | 500 | Co2 | 10.582 | 506 | −10261.23460 |  | −0.001 | 0.0001 |
| Our DFT code | r2scan+rvv10 (spin) | 500 | Co2 | 10.562 | 1163 | −10261.23515 |  | 0.000 | 0.0001 |
| Our DFT code | r2scan+rvv10 (spin) | 500 | Co4 | 26.275 | 27 | −20520.78636 |  | −1.527 | 0.0064 |
| Our DFT code | r2scan+rvv10 (spin) | 500 | Co16H1 | 24.730 | 7 | −82099.78511 |  | −1.426 | 0.2265 |
| Our DFT code | r2scan+rvv10 (spin) | 500 | Co16H1 | 24.730 | 4 | −82099.17690 |  | −1.356 | 0.5154 |
| Our DFT code | r2scan+rvv10 (spin) | 500 | Co16H1 | 24.730 | 4 | −82099.80094 |  | −1.264 | 0.3683 |
| Our DFT code | r2scan+rvv10 (spin) | 500 | Co16H1 | 24.730 | 7 | −82099.72592 |  | −1.057 | 0.0637 |
| Our DFT code | r2scan+rvv10 (spin) | 500 | Co16H1 | 24.730 | 13 | −82099.68988 |  | −1.054 | 0.0586 |
| Our DFT code | r2scan+rvv10 (spin) | 500 | Co16H1 | 24.730 | 12 | −82099.70704 |  | −1.251 | 0.0839 |
| Our DFT code | r2scan+rvv10 (spin) | 500 | Co16H1 | 24.730 | 25 | −82099.66640 |  | −1.246 | 0.0711 |
| Our DFT code | r2scan+rvv10 (spin) | 500 | Co16 | 26.275 | 12 | −82083.16050 |  | −1.370 | 0.0124 |
| Our DFT code | r2scan+rvv10 (spin) | 500 | Co16C1O1 | 23.356 | 10 | −82902.57588 |  | −0.996 | 1.1396 |
| Our DFT code | r2scan+rvv10 (spin) | 500 | Co16C1O1 | 23.356 | 4 | −82902.75010 |  | −1.224 | 0.6947 |
| Our DFT code | r2scan+rvv10 (spin) | 500 | Co16C1O1 | 23.356 | 7 | −82902.67053 |  | −1.111 | 0.7596 |
| Our DFT code | r2scan+rvv10 (spin) | 500 | Co16C1O1 | 23.356 | 7 | −82902.69359 |  | −1.014 | 0.0322 |
| Our DFT code | r2scan+rvv10 (spin) | 500 | Co16C1O1 | 23.356 | 13 | −82902.69357 |  | −1.011 | 0.0358 |
| Our DFT code | r2scan+rvv10 (spin) | 500 | Co16C1O1 | 23.356 | 20 | −82902.69333 |  | −1.032 | 0.0376 |
| Our DFT code | r2scan+rvv10 (spin) | 500 | Co16C1O1 | 23.356 | 12 | −82902.64956 |  | −1.138 | 0.0504 |
| Our DFT code | r2scan+rvv10 | 500 | H2 | 975.000 | 1 | −31.80139 | −10.7587 0.1264 | 0.000 | 0.0089 |
| Our DFT code | r2scan+rvv10 | 500 | O1C1 | 975.000 | 1 | −817.71846 | −9.3263 −1.5222 | 0.000 | 0.0030 |
